# Adsorption by DFT for MgAt2: MgAlAt5

Its self-consistent runs, the preliminary ones and those for corrections included. Energies and band edges depend on the cutoff and k-points, and different programs and functionals share no zero. A gap that is reported also takes in k-points off these meshes
| Program | Functional | Cutoff (eV) | Cell | Å³/atom | k-points | Energy (eV) | Band edges on its mesh (eV) | Pressure (GPa) | Largest force (eV/Å) |
| --- | --- | --- | --- | --- | --- | --- | --- | --- | --- |
| Our DFT code | r2scan+rvv10 | 500 | Mg1At2 | 37.498 | 25 | −37454.47805 | 6.2998 9.2764 | 0.036 | 0.0215 |
| Our DFT code | r2scan+rvv10 | 500 | Mg1At2 | 37.477 | 25 | −37454.47830 | 6.3132 9.2814 | −0.000 | 0.0000 |
| Our DFT code | r2scan+rvv10 | 500 | Mg1At2 | 37.452 | 104 | −37454.48050 | 6.3217 9.2905 | −0.000 | 0.0000 |
| Our DFT code | r2scan+rvv10 | 500 | At4Mg2 | 66.204 | 7 | −74908.68588 | 0.9315 4.1890 | 0.094 | 0.0079 |
| Our DFT code | r2scan+rvv10 | 500 | At12Mg6O1 | 62.720 | 4 | −225292.32898 |  | −0.317 | 0.5301 |
| Our DFT code | r2scan+rvv10 (spin) | 500 | At12Mg6O1 | 62.720 | 4 | −225292.32898 |  | −0.317 | 0.5301 |
| Our DFT code | r2scan+rvv10 | 500 | At12Mg6O1 | 62.720 | 4 | −225292.37124 | 1.3931 3.0220 | −0.026 | 0.4742 |
| Our DFT code | r2scan+rvv10 (spin) | 500 | At12Mg6O1 | 62.720 | 4 | −225292.37124 | 1.3932 3.0221 | −0.026 | 0.4741 |
| Our DFT code | r2scan+rvv10 | 500 | At12Mg6O1 | 62.720 | 3 | −225291.72773 | 1.6019 3.4326 | 0.205 | 0.3108 |
| Our DFT code | r2scan+rvv10 (spin) | 500 | At12Mg6O1 | 62.720 | 3 | −225291.72773 | 1.6020 3.4327 | 0.205 | 0.3107 |
| Our DFT code | r2scan+rvv10 | 500 | At12Mg6O1 | 62.720 | 5 | −225292.49655 | 1.4131 3.1425 | 0.047 | 0.7085 |
| Our DFT code | r2scan+rvv10 | 500 | At12Mg6O1 | 62.720 | 5 | −225292.52056 | 1.3509 2.2881 | −0.345 | 0.1590 |
| Our DFT code | r2scan+rvv10 | 500 | At12Mg6O1 | 62.720 | 5 | −225291.81965 | 1.5516 3.6833 | 0.232 | 0.2398 |
| Our DFT code | r2scan+rvv10 | 500 | At12Mg6O1 | 62.720 | 10 | −225292.53002 | 1.3504 2.2874 | −0.347 | 0.1601 |
| Our DFT code | r2scan+rvv10 | 500 | At12Mg6O1 | 62.720 | 10 | −225292.50438 | 1.4129 3.1438 | 0.045 | 0.7073 |
| Our DFT code | r2scan+rvv10 | 500 | At12Mg6 | 66.204 | 7 | −224726.24716 | 0.9228 4.1827 | 0.008 | 0.0075 |
| Our DFT code | r2scan+rvv10 | 500 | At12Mg6 | 66.204 | 5 | −224726.23670 | 0.9267 4.1831 | 0.000 | 0.0264 |
| Our DFT code | r2scan+rvv10 | 500 | At12Mg6 | 66.204 | 4 | −224726.23703 | 0.9234 4.1832 | 0.011 | 0.0074 |
| Our DFT code | r2scan+rvv10 (spin) | 500 | O1 | 1950.000 | 1 | −562.78598 | −7.8104 −5.3758 | 0.000 | 0.0000 |
| Our DFT code | r2scan+rvv10 (spin) | 500 | At12Mg6O1H1 | 59.584 | 4 | −225309.22225 |  | −0.304 | 0.4865 |
| Our DFT code | r2scan+rvv10 (spin) | 500 | At12Mg6O1H1 | 59.584 | 4 | −225309.22411 |  | −0.305 | 0.4749 |
| Our DFT code | r2scan+rvv10 (spin) | 500 | At12Mg6O1H1 | 59.584 | 5 | −225309.66834 | 1.0996 1.8433 | −0.293 | 0.2742 |
| Our DFT code | r2scan+rvv10 | 500 | O1H2 | 650.000 | 1 | −599.93122 | −7.5152 −0.2824 | −0.000 | 0.0027 |
| Our DFT code | r2scan+rvv10 | 500 | H2 | 975.000 | 1 | −31.80139 | −10.7587 0.1264 | 0.000 | 0.0089 |
